# A search under pressure: ZrBClO3

DFT here is VASP in r²SCAN+rVV10.

S4 at 5 GPa, as DFT relaxed it:
P21/c; a 5.545, b 9.410, c 5.839, α 90.0, β 118.2, γ 90.0
Zr 4e 0.750 0.138 0.579
B 4e 0.265 0.322 0.651
Cl 4e 0.789 0.506 0.719
O 4e 0.005 0.280 0.479
O 4e 0.504 0.248 0.713
O 4e 0.672 0.936 0.685
Zr has 8 Cl/O at 2.10–2.60 Å; B has 3 O at 1.37–1.39 Å.

VASP's OSZICAR for S4 at 5 GPa, and the stress from its OUTCAR, to which the script adds a correction for the finite basis (the Pulay stress):
       N       E                     dE             d eps       ncg     rms          rms(c)
DAV:   1    -0.288944143726E+03   -0.28894E+03   -0.74704E+00  8190   0.144E+01    0.310E+00
DAV:   2    -0.288706498707E+03    0.23765E+00   -0.43722E-01 10080   0.530E+00    0.156E+00
DAV:   3    -0.288696048043E+03    0.10451E-01   -0.11066E-01  7935   0.115E+00    0.784E-01
DAV:   4    -0.288697001440E+03   -0.95340E-03   -0.25711E-02  9840   0.118E+00    0.269E-01
DAV:   5    -0.288695530929E+03    0.14705E-02   -0.44001E-03  9735   0.485E-01    0.950E-02
DAV:   6    -0.288695517559E+03    0.13369E-04   -0.95232E-04  8865   0.131E-01    0.234E-02
DAV:   7    -0.288695519640E+03   -0.20809E-05   -0.74578E-05  9495   0.551E-02    0.217E-02
DAV:   8    -0.288695513197E+03    0.64430E-05   -0.88572E-06  4785   0.293E-02
   1 F= -.28869551E+03 E0= -.28869551E+03  d E =-.229386E-48
  in kB      46.67167    46.01714    46.12250     0.00000     0.00000     0.14067
  external pressure =       46.27 kB  Pullay stress =        0.00 kB

S39 at 5 GPa, as DFT relaxed it:
Cmc21; a 6.245, b 8.957, c 9.512, α 90.0, β 90.0, γ 90.0
Zr 4a 0.500 0.117 0.583
Zr 4a 0.500 0.664 0.426
B 4a 0.500 0.693 0.868
B 4a 0.500 0.516 0.161
Cl 4a 0.500 0.059 0.849
Cl 4a 0.500 0.825 0.646
O 8b 0.322 0.762 0.924
O 8b 0.181 0.959 0.082
O 4a 0.500 0.324 0.695
O 4a 0.500 0.451 0.313
Zr has 8 Cl/O at 2.11–2.73 Å; B has 3 or 4 O at 1.38–1.55 Å.

VASP's OSZICAR for S39 at 5 GPa, and the stress from its OUTCAR, to which the script adds a correction for the finite basis (the Pulay stress):
       N       E                     dE             d eps       ncg     rms          rms(c)
DAV:   1    -0.288476245218E+03   -0.28848E+03   -0.75251E+00  5370   0.150E+01    0.354E+00
DAV:   2    -0.288059299414E+03    0.41695E+00   -0.66918E-01  6040   0.742E+00    0.157E+00
DAV:   3    -0.288050833469E+03    0.84659E-02   -0.18659E-01  5580   0.172E+00    0.882E-01
DAV:   4    -0.288053527018E+03   -0.26935E-02   -0.59143E-02  6050   0.193E+00    0.426E-01
DAV:   5    -0.288048945283E+03    0.45817E-02   -0.11993E-02  5940   0.906E-01    0.139E-01
DAV:   6    -0.288049046455E+03   -0.10117E-03   -0.22146E-03  5890   0.255E-01    0.420E-02
DAV:   7    -0.288049049136E+03   -0.26807E-05   -0.28694E-04  5940   0.103E-01    0.346E-02
DAV:   8    -0.288049019632E+03    0.29504E-04   -0.74811E-05  5900   0.794E-02    0.715E-03
DAV:   9    -0.288049019357E+03    0.27476E-06   -0.70282E-06  2720   0.253E-02
   1 F= -.28804902E+03 E0= -.28804902E+03  d E =-.347689E-17
  in kB      45.27489    45.05105    45.07225     0.00000     0.00000     0.00000
  external pressure =       45.13 kB  Pullay stress =        0.00 kB

S20 at 5 GPa, as DFT relaxed it:
C2/c; a 9.864, b 9.768, c 5.628, α 90.0, β 93.6, γ 90.0
Zr 8f 0.367 0.611 0.517
B 8f 0.126 0.432 0.202
Cl 8f 0.895 0.773 0.435
O 4e 0.000 0.476 0.250
O 4e 0.000 0.982 0.750
O 8f 0.240 0.513 0.244
O 8f 0.840 0.316 0.414
Zr has 8 Cl/O at 2.10–2.61 Å; B has 3 O at 1.35–1.38 Å.

VASP's OSZICAR for S20 at 5 GPa, and the stress from its OUTCAR, to which the script adds a correction for the finite basis (the Pulay stress):
       N       E                     dE             d eps       ncg     rms          rms(c)
DAV:   1    -0.288520541536E+03   -0.28852E+03   -0.71926E+00  7590   0.141E+01    0.311E+00
DAV:   2    -0.288266724136E+03    0.25382E+00   -0.47969E-01  9360   0.518E+00    0.162E+00
DAV:   3    -0.288252244476E+03    0.14480E-01   -0.10496E-01  8610   0.154E+00    0.813E-01
DAV:   4    -0.288252305575E+03   -0.61099E-04   -0.24966E-02  9315   0.107E+00    0.260E-01
DAV:   5    -0.288251938323E+03    0.36725E-03   -0.29297E-03  8895   0.406E-01    0.111E-01
DAV:   6    -0.288251911446E+03    0.26877E-04   -0.89345E-04  8280   0.174E-01    0.339E-02
DAV:   7    -0.288251896807E+03    0.14639E-04   -0.76676E-05  8565   0.827E-02    0.193E-02
DAV:   8    -0.288251894539E+03    0.22679E-05   -0.41298E-05  8370   0.309E-02
   1 F= -.28825189E+03 E0= -.28825189E+03  d E =-.420400E-49
  in kB      45.79545    45.49689    45.54978     0.00000    -0.00000     0.02157
  external pressure =       45.61 kB  Pullay stress =        0.00 kB

S1 at 5 GPa, as DFT relaxed it:
Pnma; a 7.003, b 6.323, c 7.337, α 90.0, β 90.0, γ 90.0
Zr 4c 0.403 0.750 0.965
B 4c 0.766 0.250 0.629
Cl 4c 0.959 0.250 0.138
O 8d 0.656 0.573 0.051
O 4c 0.841 0.750 0.277
Zr has 7 Cl/O at 1.94–2.65 Å; B has 3 O at 1.32–1.37 Å.

VASP's OSZICAR for S1 at 5 GPa, and the stress from its OUTCAR, to which the script adds a correction for the finite basis (the Pulay stress):
       N       E                     dE             d eps       ncg     rms          rms(c)
DAV:   1    -0.289029978185E+03   -0.28903E+03   -0.70490E+00  5535   0.140E+01    0.304E+00
DAV:   2    -0.288804264275E+03    0.22571E+00   -0.43137E-01  6975   0.541E+00    0.156E+00
DAV:   3    -0.288792617739E+03    0.11647E-01   -0.11907E-01  5895   0.122E+00    0.774E-01
DAV:   4    -0.288793378380E+03   -0.76064E-03   -0.29623E-02  6735   0.125E+00    0.284E-01
DAV:   5    -0.288791613743E+03    0.17646E-02   -0.52503E-03  6750   0.542E-01    0.818E-02
DAV:   6    -0.288791613155E+03    0.58782E-06   -0.10964E-03  6000   0.138E-01    0.216E-02
DAV:   7    -0.288791619023E+03   -0.58685E-05   -0.56535E-05  6165   0.404E-02
   1 F= -.28879162E+03 E0= -.28879162E+03  d E =-.496993E-34
  in kB      45.94241    46.81780    46.26654     0.00000     0.00000     0.00000
  external pressure =       46.34 kB  Pullay stress =        0.00 kB

ZrO2 at 5 GPa, as DFT relaxed it:
Pbca; a 5.041, b 9.989, c 5.236, α 90.0, β 90.0, γ 90.0
Zr 8c 0.254 0.385 0.466
O 8c 0.137 0.292 0.121
O 8c 0.498 0.476 0.762
Zr has 7 O at 2.04–2.22 Å.

VASP's OSZICAR for ZrO2 at 5 GPa, and the stress from its OUTCAR, to which the script adds a correction for the finite basis (the Pulay stress):
       N       E                     dE             d eps       ncg     rms          rms(c)
DAV:   1    -0.378600023894E+03   -0.37860E+03   -0.12511E+01  6530   0.163E+01    0.397E+00
DAV:   2    -0.378171640174E+03    0.42838E+00   -0.15250E+00  7150   0.800E+00    0.150E+00
DAV:   3    -0.378155122639E+03    0.16518E-01   -0.22237E-01  6690   0.173E+00    0.823E-01
DAV:   4    -0.378152912182E+03    0.22105E-02   -0.51100E-02  6910   0.134E+00    0.280E-01
DAV:   5    -0.378151287070E+03    0.16251E-02   -0.14662E-02  7050   0.622E-01    0.123E-01
DAV:   6    -0.378150942677E+03    0.34439E-03   -0.17522E-03  6880   0.256E-01    0.160E-02
DAV:   7    -0.378150947268E+03   -0.45909E-05   -0.68982E-05  6310   0.498E-02
   1 F= -.37815095E+03 E0= -.37815095E+03  d E =-.226147E-29
  in kB      41.65896    41.67322    41.64657     0.00000     0.00000     0.00000
  external pressure =       41.66 kB  Pullay stress =        0.00 kB

ZrCl4 at 5 GPa, as DFT relaxed it:
I41/a (origin choice 1); a 5.806, b 5.806, c 11.994, α 90.0, β 90.0, γ 90.0
Zr 4a 0.000 0.500 0.250
Cl 16f 0.275 0.836 0.573
Zr has 8 Cl at 2.51–2.67 Å.

VASP's OSZICAR for ZrCl4 at 5 GPa, and the stress from its OUTCAR, to which the script adds a correction for the finite basis (the Pulay stress):
       N       E                     dE             d eps       ncg     rms          rms(c)
DAV:   1    -0.115242107963E+03   -0.11524E+03   -0.42735E+00  5740   0.118E+01    0.307E+00
DAV:   2    -0.115066995027E+03    0.17511E+00   -0.25058E-01  5903   0.396E+00    0.145E+00
DAV:   3    -0.115071291632E+03   -0.42966E-02   -0.67956E-02  5284   0.117E+00    0.756E-01
DAV:   4    -0.115071909480E+03   -0.61785E-03   -0.78954E-03  5775   0.558E-01    0.229E-01
DAV:   5    -0.115071822531E+03    0.86949E-04   -0.13205E-03  5580   0.247E-01    0.559E-02
DAV:   6    -0.115071764607E+03    0.57923E-04   -0.26946E-04  5405   0.816E-02    0.169E-02
DAV:   7    -0.115071764352E+03    0.25557E-06   -0.14842E-05  5156   0.233E-02
   1 F= -.11507176E+03 E0= -.11507176E+03  d E =-.260541E-40
  in kB      47.92105    47.92105    48.62135    -0.00000     0.00000    -0.00000
  external pressure =       48.15 kB  Pullay stress =        0.00 kB
